# The linear electro-optic effect: MgHg2B12O21, polymorph F1

The nominal charges in MgHg2B12O21 are Mg +2, Hg +2, B +3 and O -2.

The state of this polymorph that was run is F1-1.

The modes are from r²SCAN+rVV10, and the response to a field from r²SCAN, in our DFT code.

A field changes the inverse of ε∞ by r times the field, which is the linear electro-optic effect. In a field too fast for the crystal to change its shape, r has two parts. The electrons' is −4d/n⁴ along a principal axis, from the second-harmonic tensor d that was calculated with the piezoelectricity. In pm/V, with the light's pairs xx, yy, zz, yz, xz and xy as rows and the field along x, y and z as columns, it is:

```
-0.139  -0.612   0.126
-0.567   0.615   0.146
-0.111   1.204   0.106
-0.795   0.193   1.089
 0.162  -0.857  -0.150
-0.605  -0.642  -0.813
```

The ions' part comes from modes that both carry a dipole p and have a Raman tensor R. A field E moves the mode by p·E/ω², which changes ε∞ by 4πR/V times that. The dipoles and tensors are those calculated for the infrared and Raman spectra. Each mode gives the following to r₃₂, the largest entry of the whole, and to its own largest entry, in pm/V:

| cm⁻¹ | Symmetry | Size of p (e/√amu) | Size of R (Å²/√amu) | To r₃₂ | Its largest |
| --- | --- | --- | --- | --- | --- |
| 51.7 | A | 0.0601 | 0.399 | 0.5290 | 0.7292 |
| 56.4 | A | 0.1557 | 0.261 | 0.2136 | 0.7792 |
| 69.1 | A | 0.1399 | 0.359 | 0.2110 | 0.6234 |
| 77.5 | A | 0.1863 | 0.361 | 0.0167 | 0.6530 |
| 82.7 | A | 0.1818 | 0.294 | 0.1686 | 0.5099 |
| 89.5 | A | 0.1194 | 0.299 | 0.3504 | 0.3504 |
| 100.2 | A | 0.1337 | 0.222 | -0.0549 | 0.1686 |
| 101.9 | A | 0.1270 | 0.375 | -0.0479 | 0.2655 |
| 126.0 | A | 0.1414 | 0.179 | -0.0681 | 0.0681 |
| 133.5 | A | 0.0898 | 0.404 | 0.0916 | 0.1058 |
| 134.7 | A | 0.0574 | 0.229 | -0.0045 | 0.0507 |
| 139.2 | A | 0.0624 | 0.526 | 0.1187 | 0.1187 |
| 151.7 | A | 0.2077 | 0.509 | 0.2545 | 0.2693 |
| 158.8 | A | 0.0503 | 0.215 | 0.0018 | 0.0331 |
| 172.6 | A | 0.0914 | 0.325 | -0.0120 | 0.0756 |
| 183.1 | A | 0.0874 | 0.373 | 0.0177 | 0.0447 |
| 188.1 | A | 0.1038 | 0.479 | 0.0066 | 0.1094 |
| 193.6 | A | 0.2442 | 0.813 | -0.0589 | 0.3602 |
| 196.5 | A | 0.1100 | 0.377 | 0.0057 | 0.0583 |
| 213.6 | A | 0.0664 | 0.583 | 0.0140 | 0.0545 |
| 221.1 | A | 0.1543 | 0.923 | -0.0702 | 0.1745 |
| 235.0 | A | 0.0577 | 0.360 | -0.0052 | 0.0180 |
| 239.1 | A | 0.0739 | 0.406 | 0.0157 | 0.0309 |
| 246.2 | A | 0.2428 | 0.447 | 0.0144 | 0.1103 |
| 267.1 | A | 0.2657 | 0.316 | 0.0016 | 0.0422 |
| 279.3 | A | 0.4339 | 0.358 | -0.1419 | 0.1419 |
| 286.2 | A | 0.2079 | 0.916 | -0.0409 | 0.1225 |
| 301.5 | A | 0.2978 | 0.460 | 0.0981 | 0.0981 |
| 311.1 | A | 0.2385 | 0.482 | -0.0018 | 0.0563 |
| 320.4 | A | 0.1554 | 0.393 | -0.0618 | 0.0618 |
| 330.7 | A | 0.2066 | 0.317 | 0.0058 | 0.0362 |
| 348.0 | A | 0.0916 | 0.334 | -0.0087 | 0.0115 |
| 349.3 | A | 0.0245 | 0.893 | 0.0043 | 0.0119 |
| 354.3 | A | 0.1055 | 0.241 | -0.0004 | 0.0081 |
| 376.9 | A | 0.3229 | 0.714 | -0.0306 | 0.1097 |
| 393.3 | A | 0.3909 | 0.559 | -0.0699 | 0.0699 |
| 407.1 | A | 0.2547 | 0.584 | 0.0059 | 0.0549 |
| 420.6 | A | 0.2832 | 0.327 | -0.0028 | 0.0328 |
| 425.3 | A | 0.1207 | 0.455 | -0.0091 | 0.0124 |
| 429.1 | A | 0.1322 | 0.997 | 0.0034 | 0.0533 |
| 457.9 | A | 0.3669 | 0.919 | -0.0412 | 0.0756 |
| 465.6 | A | 0.2064 | 0.727 | 0.0074 | 0.0386 |
| 480.0 | A | 0.0790 | 0.497 | 0.0021 | 0.0075 |
| 497.0 | A | 0.1459 | 0.626 | 0.0119 | 0.0247 |
| 505.6 | A | 0.3416 | 0.599 | 0.0152 | 0.0578 |
| 523.2 | A | 0.3497 | 0.861 | 0.0881 | 0.0881 |
| 527.8 | A | 0.0898 | 0.329 | 0.0000 | 0.0071 |
| 550.3 | A | 0.2237 | 1.465 | -0.0338 | 0.0582 |
| 564.0 | A | 0.2526 | 0.217 | -0.0009 | 0.0060 |
| 574.2 | A | 0.2682 | 0.559 | 0.0236 | 0.0258 |
| 594.6 | A | 0.3359 | 1.865 | 0.0045 | 0.0869 |
| 599.9 | A | 0.2926 | 0.648 | 0.0066 | 0.0304 |
| 608.9 | A | 0.2308 | 0.432 | -0.0073 | 0.0186 |
| 622.5 | A | 0.4800 | 1.128 | -0.0014 | 0.0620 |
| 637.6 | A | 0.0410 | 0.631 | 0.0005 | 0.0041 |
| 647.0 | A | 0.3315 | 0.511 | -0.0058 | 0.0309 |
| 653.2 | A | 0.2934 | 1.034 | -0.0412 | 0.0412 |
| 663.7 | A | 0.4133 | 1.678 | -0.0394 | 0.0862 |
| 668.3 | A | 0.1226 | 0.652 | -0.0006 | 0.0092 |
| 676.3 | A | 0.4891 | 0.636 | 0.0010 | 0.0251 |
| 680.2 | A | 0.7955 | 0.662 | 0.0360 | 0.0920 |
| 688.6 | A | 0.3527 | 0.998 | -0.0380 | 0.0380 |
| 702.9 | A | 0.3051 | 0.494 | -0.0002 | 0.0186 |
| 708.3 | A | 0.5987 | 1.403 | 0.0543 | 0.1259 |
| 723.0 | A | 0.4443 | 0.518 | 0.0146 | 0.0281 |
| 725.6 | A | 0.3279 | 0.929 | 0.0124 | 0.0477 |
| 739.4 | A | 0.3623 | 0.644 | 0.0006 | 0.0271 |
| 763.8 | A | 0.1573 | 0.736 | -0.0024 | 0.0119 |
| 775.4 | A | 0.0772 | 0.816 | -0.0010 | 0.0048 |
| 806.3 | A | 0.7892 | 0.480 | -0.0001 | 0.0299 |
| 827.1 | A | 0.4251 | 0.891 | -0.0084 | 0.0257 |
| 831.5 | A | 0.3652 | 0.608 | 0.0149 | 0.0149 |
| 856.5 | A | 0.6803 | 0.645 | -0.0061 | 0.0266 |
| 875.4 | A | 0.3678 | 0.906 | -0.0096 | 0.0143 |
| 897.9 | A | 1.2268 | 0.616 | 0.0034 | 0.0694 |
| 914.2 | A | 0.5456 | 1.124 | 0.0071 | 0.0521 |
| 921.0 | A | 0.7258 | 0.912 | -0.0079 | 0.0529 |
| 930.7 | A | 0.7003 | 1.025 | -0.0227 | 0.0438 |
| 959.0 | A | 0.6059 | 0.521 | 0.0059 | 0.0198 |
| 1001.6 | A | 0.6034 | 1.001 | 0.0319 | 0.0343 |
| 1012.8 | A | 0.7562 | 0.527 | 0.0139 | 0.0139 |
| 1042.5 | A | 0.8187 | 0.574 | 0.0064 | 0.0188 |
| 1073.3 | A | 0.5153 | 1.201 | -0.0010 | 0.0344 |
| 1087.2 | A | 1.2980 | 1.469 | 0.0346 | 0.0774 |
| 1098.6 | A | 0.4198 | 1.000 | 0.0003 | 0.0115 |
| 1134.3 | A | 1.2429 | 0.551 | -0.0168 | 0.0366 |
| 1163.0 | A | 1.1584 | 0.850 | -0.0365 | 0.0365 |
| 1174.0 | A | 0.8056 | 1.922 | 0.0048 | 0.0488 |
| 1241.0 | A | 1.5939 | 0.729 | 0.0183 | 0.0407 |
| 1273.2 | A | 1.6573 | 0.756 | 0.0012 | 0.0385 |
| 1278.4 | A | 0.4984 | 1.912 | 0.0284 | 0.0412 |
| 1311.2 | A | 0.4662 | 1.853 | 0.0032 | 0.0333 |
| 1322.6 | A | 0.8468 | 0.677 | 0.0007 | 0.0146 |
| 1339.7 | A | 1.1243 | 1.776 | 0.0150 | 0.0446 |
| 1348.7 | A | 1.4977 | 1.452 | -0.0293 | 0.0598 |
| 1371.2 | A | 0.6451 | 1.551 | 0.0107 | 0.0298 |
| 1381.9 | A | 0.7123 | 0.937 | 0.0139 | 0.0265 |
| 1395.6 | A | 0.8860 | 1.447 | 0.0131 | 0.0554 |
| 1402.4 | A | 0.6871 | 0.611 | 0.0018 | 0.0178 |
| 1406.6 | A | 0.3925 | 1.394 | 0.0032 | 0.0126 |
| 1428.2 | A | 0.4985 | 1.718 | -0.0269 | 0.0269 |
| 1445.1 | A | 0.3864 | 1.177 | 0.0025 | 0.0102 |
| 1464.3 | A | 0.2833 | 1.684 | -0.0020 | 0.0081 |
| 1489.7 | A | 0.6094 | 1.576 | 0.0106 | 0.0155 |
| 1505.3 | A | 1.8554 | 1.806 | 0.1349 | 0.1349 |

Together with the electrons' part, the tensor at zero strain is:

```
-0.423  -0.491  -0.371
-0.743   1.480  -1.238
-0.305   2.943  -2.899
-1.250  -0.343   2.157
-0.268  -1.110  -0.135
-1.244  -0.363  -1.592
```

So r₃₂ is 1.204 from the electrons plus 1.738 from the ions, or 2.943 pm/V. The estimate for d gives an error under 0.001, an error of 0.0069 Å² in each atom's Raman slopes 0.005, the tests of the frequencies 0.007 and the error of ε∞ 0.000, which is 0.008 in quadrature. A slow field also strains the crystal, which adds a part that isn't included. The light's frequency is taken as zero.

The error bars are numerical, and rounded up. They leave out the functional's own error, which is usually the larger, and all effects of temperature.
